# Inelastic neutron scattering: Co12PbO19, polymorph S7

The nominal charges in Co12PbO19 are Co +3, Pb +2 and O -2.

Inelastic neutron scattering of polymorph S7: peaks of a powder's coherent one-phonon spectrum at 20 K, from the learned potential's phonons, averaged over Q from 2 to 10 1/Å
A peak is a bin, 1.22 meV wide, that stands over three combined standard errors above the dip between it and any higher one. The search starts after the first bin that lies wholly above 0.1 THz, and at most the ten highest are listed.
| Energy (meV) | THz | S (fm² per meV and atom) | Standard error of S over ten batches of directions |
| --- | --- | --- | --- |
| 6.7 | 1.62 | 0.0524 | ±0.0010 |
| 9.1 | 2.21 | 0.0461 | ±0.0005 |
| 21.3 | 5.16 | 0.0377 | ±0.0009 |
| 33.5 | 8.10 | 0.0230 | ±0.0005 |
| 50.6 | 12.23 | 0.0260 | ±0.0003 |
| 59.1 | 14.29 | 0.0259 | ±0.0006 |
| 64.0 | 15.47 | 0.0529 | ±0.0005 |
| 66.4 | 16.06 | 0.0551 | ±0.0006 |
| 75.0 | 18.12 | 0.0439 | ±0.0005 |
| 82.3 | 19.89 | 0.0302 | ±0.0004 |

Limits and warnings
The bars cover the sampling alone. Incoherent scattering, absorption, scattering by several phonons and the modes' widths are left out, as is which Q and E an instrument can reach.
For Pb in S7 51% of the rms force isn't harmonic at 600 K, so that element's motion is rough from there.
No separate long-range electric term is added to the phonons, so the splitting of longitudinal from transverse optical modes is missing at Γ and rough near it.
The potential has no spins, and magnetic scattering is left out.

Wall time and hardware
The phonons, the pair distributions and the neutron spectra together, in the learned potential, for S7 (64 atoms in the cell): 165 s on one H100 and 20 CPU cores, both shared with up to five other calculations.
